# A pull to the peak of the stress for S8: In4TeCl16

Its self-consistent runs, the preliminary ones and those for corrections included. Energies and band edges depend on the cutoff and k-points, and different programs and functionals share no zero. A gap that is reported also takes in k-points off these meshes
| Program | Functional | Cutoff (eV) | Cell | Å³/atom | k-points | Energy (eV) | Band edges on its mesh (eV) | Pressure (GPa) | Largest force (eV/Å) |
| --- | --- | --- | --- | --- | --- | --- | --- | --- | --- |
| Our DFT code | r2scan+rvv10 | 500 | In8Te2Cl32 | 30.026 | 6 | −93568.44368 | 1.3574 4.7645 | 0.000 | 0.0015 |
| Our DFT code | r2scan+rvv10 | 500 | In8Te2Cl32 | 30.026 | 13 | −93568.44367 | 1.3574 4.7194 | 0.000 | 0.0015 |
| Our DFT code | r2scan+rvv10 | 500 | In8Te2Cl32 | 30.156 | 6 | −93568.43307 | 1.3010 4.7079 | −0.095 | 0.0017 |
| Our DFT code | r2scan+rvv10 | 500 | In8Te2Cl32 | 30.547 | 6 | −93568.42631 | 1.1791 4.6098 | −0.206 | 0.0010 |
| Our DFT code | r2scan+rvv10 | 500 | In8Te2Cl32 | 30.332 | 6 | −93568.42024 | 1.2542 4.6557 | −0.203 | 0.0008 |
| Our DFT code | r2scan+rvv10 | 500 | In8Te2Cl32 | 30.155 | 6 | −93568.43037 | 1.3023 4.7120 | −0.089 | 0.0007 |
| Our DFT code | r2scan+rvv10 | 500 | In8Te2Cl32 | 30.165 | 6 | −93568.43334 | 1.2968 4.7077 | −0.088 | 0.0012 |
| Our DFT code | r2scan+rvv10 | 500 | In8Te2Cl32 | 30.565 | 6 | −93568.28462 | 1.1241 4.5452 | −0.325 | 0.0012 |
| Our DFT code | r2scan+rvv10 | 500 | In8Te2Cl32 | 30.579 | 6 | −93568.28475 | 1.1212 4.5411 | −0.335 | 0.0019 |
| Our DFT code | r2scan+rvv10 | 500 | In8Te2Cl32 | 31.093 | 6 | −93567.83928 | 0.9050 4.3176 | −0.620 | 0.0008 |
| Our DFT code | r2scan+rvv10 | 500 | In8Te2Cl32 | 31.121 | 6 | −93567.83946 | 0.8976 4.3055 | −0.635 | 0.0005 |
| Our DFT code | r2scan+rvv10 | 500 | In8Te2Cl32 | 31.621 | 6 | −93567.14770 | 0.7021 4.0197 | −0.888 | 0.0007 |
| Our DFT code | r2scan+rvv10 | 500 | In8Te2Cl32 | 32.081 | 6 | −93566.24813 | 0.5732 3.7545 | −1.083 | 0.0017 |
| Our DFT code | r2scan+rvv10 | 500 | In8Te2Cl32 | 32.193 | 6 | −93566.25037 | 0.5463 3.7126 | −1.130 | 0.0009 |
| Our DFT code | r2scan+rvv10 | 500 | In8Te2Cl32 | 32.731 | 6 | −93565.43017 | 0.4723 3.5787 | −0.841 | 0.0060 |
| Our DFT code | r2scan+rvv10 | 500 | In8Te2Cl32 | 31.861 | 6 | −93565.49156 | 0.7153 3.8355 | −0.647 | 0.0097 |
| Our DFT code | r2scan+rvv10 | 500 | In8Te2Cl32 | 31.507 | 6 | −93565.49564 | 0.8189 3.9432 | −0.564 | 0.0055 |
| Our DFT code | r2scan+rvv10 | 500 | In8Te2Cl32 | 31.912 | 6 | −93566.72191 | 0.6170 3.8620 | −1.019 | 0.0006 |
| Our DFT code | r2scan+rvv10 | 500 | In8Te2Cl32 | 32.467 | 6 | −93565.74107 | 0.4816 3.5750 | −1.217 | 0.0059 |
| Our DFT code | r2scan+rvv10 | 500 | In8Te2Cl32 | 32.331 | 6 | −93565.99985 | 0.5135 3.6432 | −1.175 | 0.0034 |
| Our DFT code | r2scan+rvv10 | 500 | In8Te2Cl32 | 32.600 | 6 | −93565.47535 | 0.4492 3.5123 | −1.252 | 0.0052 |
